# Optical properties: K6Rb6Tl6Hg7Au7F32, polymorph S36

The nominal charges in K6Rb6Tl6Hg7Au7F32 are K +1, Rb +1, Tl +1, Hg +1, Au +1 and F -1.

Optical properties of K6Rb6Tl6Hg7Au7F32 in polymorph S36
Structure: S36 (P1), 64 atoms
Method: independent electrons in r²SCAN+rVV10, with an assumed damping of 0.1 eV
Left out: excitons, local fields (not in the ±; a field response has them), transitions that need a phonon, spin–orbit coupling in the spectrum, bands over 24 eV up, off-diagonal parts between bands

VASP, squared plasma energy along x, y, z (eV²; no gap; filling smeared by 0.2 eV; no spin)
2×2×2: 0.000, 0.000, 0.000
3×2×2: 0.297, 0.021, 0.000
4×2×2: 0.544, 0.058, 0.000
mean without 2×2×2, where symmetry cancels every velocity: 0.420, 0.040, 0.000
used in its place: principal plasma energies from a separate interpolation of the bands in BoltzTraP2 (their errors aren't in the ± below), along their own axes: 0.013 eV along (0.00, 0.00, 1.00), 0.197 eV along (0.01, 1.00, 0.00) and 0.922 eV along (1.00, -0.01, 0.00)
no free electrons' plasma edge (ε₁ is already positive at 0.1 eV) along: y, z

First and highest prominent peaks of the mean ε₂ between bands from 0.3 to 10 eV
0.54 eV: 0.99
2.88 eV: 4.36
6.76 eV: 2.43

Colour of reflected daylight (CIELAB)
L* 53, a* 0, b* -1

Values (of the mean spectrum of three close k-meshes; ± is their scatter, and at least the last digit; the count along a₂ and a₃ wasn't varied)
Plasma energy of the free electrons, as a root mean square (eV): 0.54
Least principal plasma energy (eV): 0.01
Greatest principal plasma energy (eV): 0.92
Plasma edge along x, where ε₁ first rises through zero (eV): 0.31 ± 0.06
Reflectance at 193 nm (%): 10.7 ± 0.1
Reflectance at 450 nm (%): 22.2 ± 1.7
Reflectance at 589 nm (%): 21.2 ± 0.7
Reflectance at 1550 nm (%): 14.9 ± 0.6

Wall time and hardware
Rough PBE steps, only to start the orbitals (for the spectrum), in VASP at 600 eV, 64 atoms of S36 (P1), 16 k-points, 408 bands: 3855 s on 16 CPU cores (AMD EPYC)
r²SCAN+rVV10, self-consistent (for the spectrum), in VASP at 600 eV, 64 atoms of S36 (P1), 16 k-points, 408 bands: 4002 s on 16 CPU cores (AMD EPYC)
r²SCAN+rVV10, dielectric function at the held density (for the spectrum; 2 runs of its k-mesh series together), in VASP at 600 eV, 64 atoms of S36 (P1), 8 k-points, 688 bands: 3856 s on 16 CPU cores (AMD EPYC)
r²SCAN+rVV10, dielectric function at the held density (for the spectrum), in VASP at 600 eV, 64 atoms of S36 (P1), 12 k-points, 688 bands: 2627 s on 16 CPU cores (AMD EPYC)
